# The study of a defect for F1-1: LiScAlPbBr9

Its self-consistent runs, the preliminary ones and those for corrections included. Energies and band edges depend on the cutoff and k-points, and different programs and functionals share no zero. A gap that is reported also takes in k-points off these meshes
| Program | Functional | Cutoff (eV) | Cell | Å³/atom | k-points | Energy (eV) | Band edges on its mesh (eV) | Pressure (GPa) | Largest force (eV/Å) |
| --- | --- | --- | --- | --- | --- | --- | --- | --- | --- |
| Our DFT code | r2scan+rvv10 | 500 | Li2Pb2Sc2Al2Br18 | 31.012 | 10 | −79890.57654 | 1.8061 5.2573 | −0.035 | 0.0344 |
| Our DFT code | r2scan+rvv10 | 500 | Li2Pb2Sc2Al2Br18 | 30.860 | 10 | −79890.57810 | 1.8592 5.3053 | −0.002 | 0.0020 |
| Our DFT code | r2scan+rvv10 | 500 | Li2Pb2Sc2Al2Br18 | 30.860 | 26 | −79890.57826 | 1.8592 5.3037 | −0.002 | 0.0020 |
| Our DFT code | r2scan (the frozen core as stored) | 500 | Li2Pb2Sc2Al2Br18 | 30.860 | 10 | −79924.86847 | 1.8629 5.3168 | 0.618 | 0.0582 |
| Our DFT code | r2scan (the frozen core as stored) | 500 | Li2Pb2Sc2Al2Br18 | 30.860 | 26 | −79924.86862 | 1.8629 5.3153 | 0.617 | 0.0582 |
| Our DFT code | r2scan (the frozen core as stored) | 500 | Li2Pb2Sc2Al2Br18 | 30.860 | 26 | −79924.86862 | 1.8629 5.3153 |  |  |
| Our DFT code | hse06 (the frozen core as stored) | 500 | Li2Pb2Sc2Al2Br18 | 30.860 | 5 | −79745.01126 | 1.5115 5.8454 |  |  |
| Our DFT code | r2scan (the frozen core as stored) | 500 | Li2Pb2Sc2Al2Br18 | 30.860 | 18 | −79924.86862 | 1.8629 5.3153 | 0.617 | 0.0582 |
| VASP | r2scan | 330 | Li2Pb2Sc2Al2Br18 | 30.860 | 18 | −431.56978 |  | 0.564 | 0.0642 |
| VASP | r2scan+rvv10 | 330 | Li2Pb2Sc2Al2Br18 | 30.860 | 18 | −426.09742 |  | −0.007 | 0.0403 |
| Our DFT code | r2scan | 500 | Li2Pb2Sc2Al2Br18 | 30.860 | 10 | −79924.88531 | 1.8691 5.3225 | 0.655 | 0.0392 |
| Our DFT code | r2scan | 500 | Li2Pb2Sc2Al2Br18 | 30.860 | 26 | −79924.88545 | 1.8691 5.3209 | 0.655 | 0.0392 |
| Our DFT code | r2scan | 500 | Li2Pb2Sc2Al2Br18 | 30.860 | 10 | −79924.88531 | 1.8691 5.3225 |  |  |
| Our DFT code | r2scan | 500 | Li2Pb2Sc2Al2Br18 | 30.860 | 10 | −79924.88531 | 1.8690 5.3225 |  |  |
| VASP | r2scan+rvv10 | 330 | Al1 | 15.904 | 120 | −6.67099 |  | −0.525 | 0.0000 |
| VASP | r2scan+rvv10 | 330 | Li1 | 21.007 | 104 | −2.31577 |  | 0.021 | 0.0000 |
| VASP | r2scan+rvv10 | 330 | Mg2 | 22.578 | 105 | −8.04209 |  | −0.429 | 0.0000 |
| VASP | r2scan+rvv10 | 330 | Pb1 | 31.126 | 72 | −55.90017 |  | −1.177 | 0.0000 |
| VASP | r2scan+rvv10 | 330 | Sc2 | 24.910 | 100 | −22.16863 |  | −0.571 | 0.0000 |
| Our DFT code | r2scan+rvv10 (spin) | 500 | Pb4Br8 | 31.817 | 12 | −70014.82346 | 3.8027 7.3339 | −0.865 | 0.0387 |
| Our DFT code | r2scan+rvv10 | 500 | Pb4Br8 | 30.206 | 8 | −70014.89851 | 4.3663 8.0455 | −0.005 | 0.0147 |
| Our DFT code | r2scan+rvv10 | 500 | Pb4Br8 | 30.193 | 10 | −70014.89970 | 4.4224 8.0349 | −0.010 | 0.0086 |
| Our DFT code | r2scan+rvv10 | 500 | Pb4Br8 | 30.193 | 28 | −70014.90051 | 4.4224 7.9940 | −0.012 | 0.0078 |
| Our DFT code | r2scan+rvv10 (spin) | 500 | Sc2Br6 | 32.650 | 10 | −21044.22609 | 1.4152 4.9077 | −0.592 | 0.0407 |
| Our DFT code | r2scan+rvv10 | 500 | Sc2Br6 | 29.978 | 5 | −21044.29724 | 2.3881 5.7184 | 0.000 | 0.0054 |
| Our DFT code | r2scan+rvv10 | 500 | Sc2Br6 | 29.978 | 6 | −21044.29670 | 2.3882 5.7016 | 0.002 | 0.0055 |
| Our DFT code | r2scan+rvv10 | 500 | Sc2Br6 | 29.978 | 35 | −21044.29741 | 2.3880 5.6853 | −0.000 | 0.0055 |
| Our DFT code | r2scan+rvv10 (spin) | 500 | Li4Al4Br16 | 30.062 | 8 | −47678.27761 | 0.2637 5.3484 | −0.555 | 0.0508 |
| Our DFT code | r2scan+rvv10 | 500 | Li4Al4Br16 | 27.948 | 5 | −47678.41428 | 0.9146 5.9930 | 0.011 | 0.0134 |
| Our DFT code | r2scan+rvv10 | 500 | Li4Al4Br16 | 27.948 | 22 | −47678.41534 | 0.9284 5.9929 | 0.011 | 0.0137 |
| Our DFT code | r2scan+rvv10 (spin) | 500 | Mg1Br2 | 27.920 | 24 | −7514.06580 | 1.7303 6.9345 | −0.557 | 0.0252 |
| Our DFT code | r2scan+rvv10 | 500 | Mg1Br2 | 26.552 | 12 | −7514.07469 | 2.3381 7.5080 | 0.091 | 0.0123 |
| Our DFT code | r2scan+rvv10 | 500 | Mg1Br2 | 26.535 | 17 | −7514.07515 | 2.3811 7.4965 | −0.013 | 0.0063 |
| Our DFT code | r2scan+rvv10 | 500 | Mg1Br2 | 26.535 | 69 | −7514.07694 | 2.3803 7.4961 | −0.027 | 0.0073 |
| Our DFT code | r2scan+rvv10 (spin) | 500 | Li2Mg1Br4 | 23.624 | 16 | −13514.07611 | 1.7950 7.1469 | −0.576 | 0.0130 |
| Our DFT code | r2scan+rvv10 | 500 | Li2Mg1Br4 | 23.027 | 12 | −13514.08364 | 2.0606 7.4404 | −0.002 | 0.0007 |
| Our DFT code | r2scan+rvv10 | 500 | Li2Mg1Br4 | 23.027 | 48 | −13514.08520 | 2.0602 7.4402 | −0.009 | 0.0002 |

Its other runs
| Program | Run | Functional | Cutoff or basis | Atoms | k-mesh | Charge | Energy (eV) | Levels round the gap (eV) |
| --- | --- | --- | --- | --- | --- | --- | --- | --- |
| VASP | supercell | pbesol | 300 eV | 52 | one point |  | −201.76757 | −0.253 −0.162 2.951 2.995 |
| VASP | supercell | pbesol | 300 eV | 52 | one point | -1 | −193.59753 | −0.013 0.085 2.920 2.973 |
| VASP | supercell | pbesol | 300 eV | 52 | one point | -1 | −193.69611 | −0.127 −0.011 3.008 3.049 |
| VASP | supercell | pbesol | 300 eV | 52 | one point | +1 | −193.39745 | −0.349 −0.281 −0.201 2.829 |
| VASP | supercell | pbesol | 300 eV | 52 | one point | +1 | −193.39612 | −0.351 −0.285 −0.207 2.827 |
| VASP | supercell | pbesol | 300 eV | 52 | one point | +1 | −193.82205 | −0.175 −0.078 1.212 2.924 |
| VASP | supercell | pbesol | 300 eV | 52 | one point | +1 | −193.37730 | −0.336 −0.258 2.858 2.870; −0.362 −0.300 −0.235 −0.136 |
| VASP | supercell | pbesol | 300 eV | 52 | one point | -1 | −193.69824 | −0.149 −0.034 3.019 3.064 |
| VASP | supercell | pbesol | 300 eV | 52 | one point |  | −193.60241 | −0.272 −0.209 2.904 2.934; −0.293 −0.217 −0.144 2.913 |
| VASP | supercell | pbesol | 300 eV | 52 | one point |  | −193.59090 | −0.262 −0.168 2.934 2.963; −0.263 −0.166 0.211 2.937 |
| VASP | supercell | pbesol | 300 eV | 52 | one point |  | −193.60053 | −0.274 −0.213 2.901 2.932; −0.296 −0.218 −0.149 2.909 |
| VASP | supercell | r2scan+rvv10 | 330 eV | 52 | one point |  | −852.23985 | −0.355 −0.273 3.239 3.272 |
| VASP | supercell | r2scan+rvv10 | 330 eV | 52 | one point | -1 | −841.76715 | −0.249 −0.129 3.287 3.313 |
| VASP | supercell | r2scan+rvv10 | 330 eV | 52 | one point | +1 | −841.60592 | −0.264 −0.177 1.155 3.166 |
| VASP | supercell | r2scan+rvv10 | 330 eV | 52 | one point |  | −841.63964 | −0.344 −0.262 3.183 3.203; −0.344 −0.260 0.442 3.184 |
| VASP | supercell distorted for a carrier | pbesol | 300 eV | 52 | one point | -1 | −192.59130 | 0.414 1.736 2.911 2.922 |
| VASP | supercell distorted for a carrier | pbesol | 300 eV | 52 | one point | -1 | −192.63147 | 0.408 1.703 2.914 2.935 |
| VASP | supercell distorted for a carrier | pbesol | 300 eV | 52 | one point | -1 | −192.67172 | 0.383 1.651 2.905 2.918 |
| VASP | supercell distorted for a carrier | pbesol | 300 eV | 52 | one point | -1 | −192.51460 | 0.658 1.501 2.895 2.930 |
| VASP | supercell distorted for a carrier | pbesol | 300 eV | 52 | one point | -1 | −192.52794 | 0.234 1.321 2.994 3.006 |
| VASP | supercell distorted for a carrier | r2scan+rvv10 | 330 eV | 52 | one point | -1 | −840.66103 | 0.363 1.648 3.170 3.174 |
| VASP | supercell | pbesol | 300 eV | 52 | one point | -1 | −193.69627 | −0.149 −0.044 3.008 3.048 |
| VASP | supercell | pbesol | 300 eV | 52 | one point |  | −201.76514 | −0.256 −0.167 2.959 3.001 |
